# Inelastic neutron scattering: KRbNb3TlO9, polymorph S1475

The nominal charges in KRbNb3TlO9 are K +1, Rb +1, Nb +5, Tl +1 and O -2.

Inelastic neutron scattering of polymorph S1475: peaks of a powder's coherent one-phonon spectrum at 20 K, from the learned potential's phonons, averaged over Q from 2 to 10 1/Å
A peak is a bin, 1.30 meV wide, that stands over three combined standard errors above the dip between it and any higher one. The search starts after the first bin that lies wholly above 0.1 THz, and at most the ten highest are listed.
| Energy (meV) | THz | S (fm² per meV and atom) | Standard error of S over ten batches of directions |
| --- | --- | --- | --- |
| 4.6 | 1.10 | 0.1568 | ±0.0040 |
| 24.1 | 5.84 | 0.1078 | ±0.0018 |
| 33.3 | 8.05 | 0.0497 | ±0.0013 |
| 35.9 | 8.68 | 0.0280 | ±0.0011 |
| 38.5 | 9.31 | 0.0413 | ±0.0009 |
| 42.4 | 10.25 | 0.0447 | ±0.0018 |
| 46.3 | 11.20 | 0.0504 | ±0.0017 |
| 60.7 | 14.67 | 0.0557 | ±0.0011 |
| 71.1 | 17.19 | 0.0182 | ±0.0004 |
| 81.5 | 19.72 | 0.0297 | ±0.0005 |

Limits and warnings
The bars cover the sampling alone. Incoherent scattering, absorption, scattering by several phonons and the modes' widths are left out, as is which Q and E an instrument can reach.
With the force constants interpolated between the supercell's own wave vectors, S1475 has imaginary modes down to 0.34i THz, which are left out of any sum that meets them. At q = (−1/34, −1/17, 4/17) in the conventional cell's reciprocal axes, interpolation gives 0.34i THz, and a supercell that holds that wave vector gives 0.42 THz. So that mode is an artefact of the interpolation. False softness tends to overstate the atoms' thermal motion, and makes other values that hang on the lowest modes less sure.
For K in S1475 47% of the rms force isn't harmonic at 600 K, so that element's motion is rough from there.
No separate long-range electric term is added to the phonons, so the splitting of longitudinal from transverse optical modes is missing at Γ and rough near it.

Wall time and hardware
The phonons, the pair distributions and the neutron spectra together, in the learned potential, for S1475 (30 atoms in the cell): 42 s on one H100 and 20 CPU cores, both shared with up to five other calculations.
